# A search for the first reaction for F1-1: Cs3K4Hg9Au2Cl27

Its self-consistent runs, the preliminary ones and those for corrections included. Energies and band edges depend on the cutoff and k-points, and different programs and functionals share no zero
| Program | Functional | Cutoff (eV) | Cell | Å³/atom | k-points | Energy (eV) | Pressure (GPa) | Largest force (eV/Å) |
| --- | --- | --- | --- | --- | --- | --- | --- | --- |
| VASP | r2scan+rvv10 (spin) | 500 | Cs2Au2Cl6 | 30.196 | 5 | −198.73638 |  | 0.2678 |
| VASP | r2scan+rvv10 | 600 | Cs2Au2Cl6 | 29.588 | 5 | −198.77891 | 0.004 | 0.0011 |
| VASP | r2scan+rvv10 | 600 | Cs2Au2Cl6 | 29.588 | 13 | −198.85734 | −0.043 | 0.1184 |
| VASP | r2scan+rvv10 | 600 | Cs2Au2Cl6 | 29.588 | 12 | −198.86231 | −0.046 | 0.1346 |
| VASP | r2scan+rvv10 (spin) | 500 | Cs9Hg9Cl27 | 33.381 | 3 | −895.74312 |  | 0.1173 |
| VASP | r2scan+rvv10 | 600 | Cs9Hg9Cl27 | 30.975 | 2 | −896.28238 | 0.043 | 0.0135 |
| VASP | r2scan+rvv10 | 600 | Cs9Hg9Cl27 | 30.975 | 6 | −896.29569 | 0.070 | 0.0196 |
| VASP | r2scan+rvv10 (spin) | 500 | Cs1Hg5Cl11 | 29.889 | 6 | −350.19690 |  | 0.0297 |
| VASP | r2scan+rvv10 | 600 | Cs1Hg5Cl11 | 27.801 | 6 | −350.36322 | 0.005 | 0.0137 |
| VASP | r2scan+rvv10 | 600 | Cs1Hg5Cl11 | 27.801 | 16 | −350.36467 | 0.059 | 0.0124 |
| VASP | r2scan+rvv10 (spin) | 500 | K4Hg4Cl12 | 27.496 | 6 | −324.95660 |  | 0.0364 |
| VASP | r2scan+rvv10 | 600 | K4Hg4Cl12 | 26.038 | 4 | −325.11151 | 0.029 | 0.0058 |
| VASP | r2scan+rvv10 | 600 | K4Hg4Cl12 | 26.038 | 16 | −325.11242 | 0.098 | 0.0093 |
| VASP | r2scan+rvv10 (spin) | 500 | Au7Pt1 | 17.429 | 8 | −396.81046 |  | 0.0000 |
| VASP | r2scan+rvv10 | 600 | Au7Pt1 | 16.981 | 8 | −396.89759 | −0.021 | 0.0000 |
| VASP | r2scan+rvv10 (spin) | 500 | Au7Pt1 | 16.981 | 16 | −396.99679 |  | 0.0000 |
| VASP | r2scan+rvv10 | 500 | Au7Pt1 | 16.981 | 16 | −396.99680 |  | 0.0000 |
| VASP | r2scan+rvv10 | 600 | Au7Pt1 | 16.981 | 20 | −397.03831 | −0.234 | 0.0000 |
| VASP | r2scan+rvv10 (spin) | 500 | Pt5Au1 | 15.772 | 12 | −304.53677 |  | 0.1507 |
| VASP | r2scan+rvv10 (spin) | 600 | Pt5Au1 | 15.513 | 20 | −304.58249 | 0.039 | 0.0080 |
| VASP | r2scan+rvv10 | 500 | Pt5Au1 | 15.513 | 40 | −304.53428 |  | 0.0738 |
| VASP | r2scan+rvv10 (spin) | 500 | Pt5Au1 | 15.513 | 40 | −304.53428 |  | 0.0736 |
| VASP | r2scan+rvv10 (spin) | 500 | Pt5Au1 | 15.513 | 40 | −304.53203 |  | 0.0660 |
| VASP | r2scan+rvv10 (spin) | 500 | Pt5Au1 | 15.513 | 40 | −304.53424 |  | 0.0727 |
| VASP | r2scan+rvv10 (spin) | 500 | Pt5Au1 | 15.513 | 40 | −304.53408 |  | 0.0728 |
| VASP | r2scan+rvv10 (spin) | 500 | Pt5Au1 | 15.513 | 40 | −304.53428 |  | 0.0738 |
| VASP | r2scan+rvv10 (spin) | 600 | Pt5Au1 | 15.513 | 63 | −304.57927 | −0.323 | 0.0353 |
| VASP | r2scan+rvv10 (spin) | 600 | Pt5Au1 | 15.513 | 63 | −304.57930 | −0.311 | 0.0357 |
| VASP | r2scan+rvv10 (spin) | 500 | Hg2Cl2 | 28.271 | 12 | −111.72820 |  | 0.0287 |
| VASP | r2scan+rvv10 | 600 | Hg2Cl2 | 26.911 | 8 | −111.76092 | −0.021 | 0.0008 |
| VASP | r2scan+rvv10 | 600 | Hg2Cl2 | 26.911 | 27 | −111.76523 | 0.081 | 0.0091 |
| VASP | r2scan+rvv10 (spin) | 500 | Cs2Pt1Cl6 | 30.671 | 3 | −152.13962 |  | 0.0112 |
| VASP | r2scan+rvv10 | 600 | Cs2Pt1Cl6 | 28.997 | 3 | −152.19384 | −0.024 | 0.0009 |
| VASP | r2scan+rvv10 | 600 | Cs2Pt1Cl6 | 28.997 | 10 | −152.19508 | 0.039 | 0.0004 |
| VASP | r2scan+rvv10 (spin) | 500 | Au1Pt3 | 15.907 | 14 | −202.38239 |  | 0.0312 |
| VASP | r2scan+rvv10 (spin) | 600 | Au1Pt3 | 15.594 | 20 | −202.47391 | −0.039 | 0.0003 |
| VASP | r2scan+rvv10 | 500 | Au1Pt3 | 15.594 | 49 | −202.45667 |  | 0.0950 |
| VASP | r2scan+rvv10 (spin) | 500 | Au1Pt3 | 15.594 | 49 | −202.45667 |  | 0.0940 |
| VASP | r2scan+rvv10 (spin) | 500 | Au1Pt3 | 15.594 | 49 | −202.45667 |  | 0.0948 |
| VASP | r2scan+rvv10 (spin) | 600 | Au1Pt3 | 15.594 | 198 | −202.48106 | 0.649 | 0.0845 |
| VASP | r2scan+rvv10 (spin) | 600 | Au1Pt3 | 15.594 | 198 | −202.48105 | 0.654 | 0.0837 |
| VASP | r2scan+rvv10 (spin) | 600 | Au1Pt3 | 15.636 | 198 | −202.48553 | −0.055 | 0.0069 |
| VASP | r2scan+rvv10 (spin) | 500 | Pt1Au8 | 17.503 | 9 | −446.54345 |  | 0.0166 |
| VASP | r2scan+rvv10 | 600 | Pt1Au8 | 16.979 | 11 | −446.39844 | −0.072 | 0.0015 |
| VASP | r2scan+rvv10 (spin) | 500 | Pt1Au8 | 16.979 | 26 | −446.44257 |  | 0.0135 |
| VASP | r2scan+rvv10 | 500 | Pt1Au8 | 16.979 | 26 | −446.44259 |  | 0.0122 |
| VASP | r2scan+rvv10 | 600 | Pt1Au8 | 16.979 | 42 | −446.44081 | 0.259 | 0.0080 |
| VASP | r2scan+rvv10 (spin) | 500 | Cs2Hg4Cl10 | 31.487 | 6 | −324.31768 |  | 0.0705 |
| VASP | r2scan+rvv10 | 600 | Cs2Hg4Cl10 | 29.067 | 4 | −324.54464 | 0.032 | 0.0276 |
| VASP | r2scan+rvv10 | 600 | Cs2Hg4Cl10 | 29.037 | 5 | −324.55696 | 0.005 | 0.0087 |
| VASP | r2scan+rvv10 | 600 | Cs2Hg4Cl10 | 29.037 | 18 | −324.56315 | 0.065 | 0.0083 |
| VASP | r2scan+rvv10 (spin) | 500 | K2Pt1Cl6 | 26.132 | 4 | −115.32812 |  | 0.0377 |
| VASP | r2scan+rvv10 | 600 | K2Pt1Cl6 | 25.053 | 3 | −115.37219 | −0.024 | 0.0008 |
| VASP | r2scan+rvv10 | 600 | K2Pt1Cl6 | 25.053 | 10 | −115.37577 | 0.052 | 0.0043 |
